# Thermal expansion and heat capacity: BaEuZnBr6, polymorph S326

The nominal charges in BaEuZnBr6 are Ba +2, Eu +2, Zn +2 and Br -1.

The phonons here are calculated in the learned interatomic potential that was used for the structure search.

## Polymorph S326

The structure (Pc, 18 atoms) was taken from DFT and relaxed again in the learned potential, since phonons need a structure at rest in the forces that are used. Its volume went from 30.014 to 29.783 Å³ per atom, a change of −0.8%, and the furthest that an atom moved within the cell was 0.045 Å. The conventional cell is then a = 6.847, b = 8.061 and c = 11.741 Å, with α = 90.0°, β = 124.2° and γ = 90.0°.

The force constants come from moving each of the 18 atoms of the primitive cell by ±0.02 Å along three axes, in a supercell of 180 atoms whose shortest repeat is 18.4 Å. On a mesh of 12×10×8 wave vectors, which avoids Γ, the frequencies reach 6.41 THz and average 2.94 THz. As interpolated, the lowest is imaginary, at 0.14i THz, and the 0.03% of the modes that are imaginary or under 0.1 THz are left out of every sum.

The softest interpolated modes were calculated again in supercells that hold their wave vectors, which are given in the conventional cell's reciprocal axes.

| q | Atoms in the supercell | Lowest mode as interpolated (THz) | Calculated directly (THz) |
| --- | --- | --- | --- |
| (1/9, 2/9, −1/6) | 324 | 0.17i | 0.34 |
| (−1/8, −1/4, 1/8) | 144 | 0.15i | 0.37 |

The harmonic modes give the following.

| T (K) | Heat capacity at a fixed cell (J/(K mol of atoms)) | Vibrational entropy (J/(K mol of atoms)) |
| --- | --- | --- |
| 50 | 13.79 | 9.50 |
| 100 | 20.79 | 21.72 |
| 150 | 22.91 | 30.63 |
| 200 | 23.75 | 37.35 |
| 250 | 24.17 | 42.70 |
| 300 | 24.40 | 47.13 |
| 350 | 24.54 | 50.90 |
| 400 | 24.63 | 54.18 |
| 450 | 24.69 | 57.09 |
| 500 | 24.74 | 59.69 |
| 600 | 24.80 | 64.21 |
| 700 | 24.83 | 68.03 |
| 800 | 24.86 | 71.35 |
| 900 | 24.87 | 74.28 |
| 1000 | 24.89 | 76.90 |

As a test, six supercells were drawn from the harmonic phonons' own distribution of displacements, with zero-point motion. This is the rms force that the harmonic constants miss in them, as a share of the whole, at the first of 100, 300 and 600 K where it passes 40%. A large share need not shift an element's mean frequency much.

| T (K) | All atoms of S326 | Zn | Br | Ba | Eu |
| --- | --- | --- | --- | --- | --- |
| 100 | 30% | 43% | 29% | 19% | 22% |
| 300 | 71% | 87% | 68% | 36% | 40% |

Polymorph S326's thermal expansion couldn't be calculated. To first order, warming to 300 K would strain it by 1.3% in the mean and 4.6% along one direction, and that theory is used only up to 1.7% and 3%. On the 12×10×8 mesh that gives the expansion, which can miss softer modes between its points, its lowest interpolated branch reaches 0.14i THz, and so soft a branch can make the strains from warming far too large. With the force constants interpolated between the supercell's own wave vectors, S326 has imaginary modes down to 0.17i THz, which are left out of any sum that meets them. At q = (1/9, 2/9, −1/6) in the conventional cell's reciprocal axes, interpolation gives 0.17i THz, and a supercell that holds that wave vector gives 0.34 THz. So that mode is an artefact of the interpolation. The potential has no spins, so magnetic order, its heat capacity and its coupling to the lattice are left out. In S326 71% of the rms force at 300 K isn't harmonic, so its values at that temperature and above are rough. For Zn in S326 43% of the rms force isn't harmonic at 100 K, so that element's motion is rough from there. No separate long-range electric term is added to the phonons, so the splitting of longitudinal from transverse optical modes is missing at Γ and rough near it. Values above room temperature assume that the phase survives.
